# Adsorption by DFT for F1-1: CoRe6Au

Its self-consistent runs, the preliminary ones and those for corrections included. Energies and band edges depend on the cutoff and k-points, and different programs and functionals share no zero. A gap that is reported also takes in k-points off these meshes
| Program | Functional | Cutoff (eV) | Cell | Å³/atom | k-points | Energy (eV) | Band edges on its mesh (eV) | Pressure (GPa) | Largest force (eV/Å) |
| --- | --- | --- | --- | --- | --- | --- | --- | --- | --- |
| Our DFT code | r2scan+rvv10 | 500 | Re12Co2Au2 | 14.180 | 16 | −167117.49804 |  | −0.388 | 0.0600 |
| Our DFT code | r2scan+rvv10 | 500 | Re12Co2Au2 | 14.167 | 42 | −167117.54725 |  | 0.014 | 0.0066 |
| Our DFT code | r2scan+rvv10 | 500 | Re12Co2Au2 | 14.167 | 80 | −167117.54060 |  | 0.052 | 0.0415 |
| Our DFT code | r2scan+rvv10 | 500 | Re24Co4Au4 | 34.163 | 12 | −334214.53382 |  | −2.629 | 0.0089 |
| Our DFT code | r2scan+rvv10 | 500 | Re24Co4Au4N1 | 33.128 | 6 | −334601.00960 |  | −1.792 | 0.3576 |
| Our DFT code | r2scan+rvv10 | 500 | Re24Co4Au4N1 | 33.128 | 6 | −334600.60503 |  | −2.023 | 0.3466 |
| Our DFT code | r2scan+rvv10 | 500 | Re24Co4Au4N1 | 33.128 | 6 | −334600.62897 |  | −2.359 | 0.3741 |
| Our DFT code | r2scan+rvv10 | 500 | Re24Co4Au4N1 | 33.128 | 8 | −334600.98797 |  | −2.098 | 0.2043 |
| Our DFT code | r2scan+rvv10 | 500 | Re24Co4Au4N1 | 33.128 | 6 | −334600.54569 |  | −2.269 | 0.2525 |
| Our DFT code | r2scan+rvv10 | 500 | Re24Co4Au4N1 | 33.128 | 21 | −334600.99588 |  | −2.086 | 0.2021 |
| Our DFT code | r2scan+rvv10 | 500 | Re24Co4Au4 | 34.163 | 15 | −334214.56226 |  | −2.663 | 0.0310 |
| Our DFT code | r2scan+rvv10 | 500 | Re24Co4Au4O1 | 33.128 | 6 | −334784.45649 |  | −1.965 | 0.4765 |
| Our DFT code | r2scan+rvv10 | 500 | Re24Co4Au4O1 | 33.128 | 6 | −334784.18964 |  | −2.214 | 0.3934 |
| Our DFT code | r2scan+rvv10 | 500 | Re24Co4Au4O1 | 33.128 | 6 | −334783.77143 |  | −2.886 | 0.4669 |
| Our DFT code | r2scan+rvv10 | 500 | Re24Co4Au4O1 | 33.128 | 8 | −334784.41651 |  | −2.217 | 0.0981 |
| Our DFT code | r2scan+rvv10 | 500 | Re24Co4Au4O1 | 33.128 | 8 | −334784.18923 |  | −2.197 | 0.2455 |
| Our DFT code | r2scan+rvv10 | 500 | Re24Co4Au4O1 | 33.128 | 21 | −334784.43523 |  | −2.207 | 0.1019 |
| Our DFT code | r2scan+rvv10 | 500 | N2 | 975.000 | 1 | −769.01641 | −10.5962 −1.4809 | 0.000 | 0.0023 |
| Our DFT code | r2scan+rvv10 | 500 | O1H2 | 650.000 | 1 | −599.93116 | −7.5160 −0.2824 | 0.000 | 0.0190 |
| Our DFT code | r2scan+rvv10 | 500 | H2 | 975.000 | 1 | −31.80144 | −10.7585 0.1427 | 0.000 | 0.0074 |
